# A pull to the peak of the stress for S1785: AlAsXeO5

Its self-consistent runs, the preliminary ones and those for corrections included. Energies and band edges depend on the cutoff and k-points, and different programs and functionals share no zero. A gap that is reported also takes in k-points off these meshes
| Program | Functional | Cutoff (eV) | Cell | Å³/atom | k-points | Energy (eV) | Band edges on its mesh (eV) | Pressure (GPa) | Largest force (eV/Å) |
| --- | --- | --- | --- | --- | --- | --- | --- | --- | --- |
| Our DFT code | r2scan+rvv10 | 500 | Al2As2Xe2O10 | 15.450 | 22 | −27308.82222 | 3.6393 6.5714 | −0.001 | 0.0066 |
| Our DFT code | r2scan+rvv10 | 500 | Al2As2Xe2O10 | 15.450 | 86 | −27308.82227 | 3.6519 6.5511 | −0.000 | 0.0068 |
| Our DFT code | r2scan+rvv10 | 500 | Al2As2Xe2O10 | 15.517 | 37 | −27308.81580 | 3.5721 6.4155 | −0.348 | 0.0007 |
| Our DFT code | r2scan+rvv10 | 500 | Al2As2Xe2O10 | 15.673 | 37 | −27308.80619 | 3.4560 6.2590 | −0.857 | 0.0017 |
| Our DFT code | r2scan+rvv10 | 500 | Al2As2Xe2O10 | 15.673 | 37 | −27308.80968 | 3.4506 6.2801 | −0.825 | 0.0007 |
| Our DFT code | r2scan+rvv10 | 500 | Al2As2Xe2O10 | 15.517 | 37 | −27308.81238 | 3.5901 6.4564 | −0.123 | 0.0012 |
| Our DFT code | r2scan+rvv10 | 500 | Al2As2Xe2O10 | 15.517 | 37 | −27308.81690 | 3.5767 6.4564 | −0.238 | 0.0012 |
| Our DFT code | r2scan+rvv10 | 500 | Al2As2Xe2O10 | 15.517 | 37 | −27308.79834 | 3.5360 6.3133 | −0.725 | 0.0010 |
| Our DFT code | r2scan+rvv10 | 500 | Al2As2Xe2O10 | 15.524 | 37 | −27308.81938 | 3.5910 6.4762 | −0.127 | 0.0017 |
| Our DFT code | r2scan+rvv10 | 500 | Al2As2Xe2O10 | 15.526 | 37 | −27308.81939 | 3.5901 6.4768 | −0.118 | 0.0023 |
| Our DFT code | r2scan+rvv10 | 500 | Al2As2Xe2O10 | 15.525 | 37 | −27308.81939 | 3.5902 6.4764 | −0.123 | 0.0005 |
| Our DFT code | r2scan+rvv10 | 500 | Al2As2Xe2O10 | 15.739 | 37 | −27308.78054 | 3.4226 6.2541 | −0.441 | 0.0014 |
| Our DFT code | r2scan+rvv10 | 500 | Al2As2Xe2O10 | 15.778 | 37 | −27308.78111 | 3.4018 6.2413 | −0.450 | 0.0009 |
| Our DFT code | r2scan+rvv10 | 500 | Al2As2Xe2O10 | 15.776 | 37 | −27308.78112 | 3.4037 6.2444 | −0.433 | 0.0025 |
| Our DFT code | r2scan+rvv10 | 500 | Al2As2Xe2O10 | 16.082 | 37 | −27308.67165 | 3.1631 5.9496 | −0.784 | 0.0015 |
| Our DFT code | r2scan+rvv10 | 500 | Al2As2Xe2O10 | 16.160 | 37 | −27308.67592 | 3.1128 5.9255 | −0.780 | 0.0024 |
| Our DFT code | r2scan+rvv10 | 500 | Al2As2Xe2O10 | 16.171 | 37 | −27308.67637 | 3.1063 5.9298 | −0.745 | 0.0010 |
| Our DFT code | r2scan+rvv10 | 500 | Al2As2Xe2O10 | 16.525 | 37 | −27308.52962 | 2.8360 5.6235 | −1.035 | 0.0010 |
| Our DFT code | r2scan+rvv10 | 500 | Al2As2Xe2O10 | 16.550 | 37 | −27308.53373 | 2.8225 5.6346 | −0.977 | 0.0006 |
| Our DFT code | r2scan+rvv10 | 500 | Al2As2Xe2O10 | 16.540 | 37 | −27308.53391 | 2.8307 5.6472 | −0.952 | 0.0016 |
| Our DFT code | r2scan+rvv10 | 500 | Al2As2Xe2O10 | 16.850 | 37 | −27308.36210 | 2.6096 5.3720 | −1.251 | 0.0015 |
| Our DFT code | r2scan+rvv10 | 500 | Al2As2Xe2O10 | 16.821 | 37 | −27308.36355 | 2.6258 5.4032 | −1.193 | 0.0014 |
| Our DFT code | r2scan+rvv10 | 500 | Al2As2Xe2O10 | 17.037 | 37 | −27308.16230 | 2.4890 5.1358 | −1.518 | 0.0078 |
| Our DFT code | r2scan+rvv10 | 500 | Al2As2Xe2O10 | 17.048 | 37 | −27308.16907 | 2.4861 5.1608 | −1.376 | 0.0066 |
| Our DFT code | r2scan+rvv10 | 500 | Al2As2Xe2O10 | 17.099 | 37 | −27308.19004 | 2.4689 5.1926 | −1.056 | 0.0095 |
| Our DFT code | r2scan+rvv10 | 500 | Al2As2Xe2O10 | 17.196 | 37 | −27308.22913 | 2.4405 5.1783 | −0.609 | 0.0082 |
| Our DFT code | r2scan+rvv10 | 500 | Al2As2Xe2O10 | 17.271 | 37 | −27308.28852 | 2.4588 5.0949 | −0.447 | 0.0070 |
| Our DFT code | r2scan+rvv10 | 500 | Al2As2Xe2O10 | 17.342 | 37 | −27308.32844 | 2.4487 5.1081 | −0.502 | 0.0045 |
| Our DFT code | r2scan+rvv10 | 500 | Al2As2Xe2O10 | 17.355 | 37 | −27308.36334 | 2.4152 5.1155 | −0.653 | 0.0026 |
| Our DFT code | r2scan+rvv10 | 500 | Al2As2Xe2O10 | 17.363 | 37 | −27308.39929 | 2.3887 5.0992 | −0.804 | 0.0103 |
| Our DFT code | r2scan+rvv10 | 500 | Al2As2Xe2O10 | 17.377 | 37 | −27308.44684 | 2.3540 5.0763 | −0.979 | 0.0073 |
| Our DFT code | r2scan+rvv10 | 500 | Al2As2Xe2O10 | 17.374 | 37 | −27308.50382 | 2.3250 5.0595 | −1.135 | 0.0071 |
| Our DFT code | r2scan+rvv10 | 500 | Al2As2Xe2O10 | 17.332 | 37 | −27308.56792 | 2.3153 5.0690 | −1.284 | 0.0050 |
| Our DFT code | r2scan+rvv10 | 500 | Al2As2Xe2O10 | 17.219 | 37 | −27308.64071 | 2.3643 5.1535 | −1.295 | 0.0034 |
| Our DFT code | r2scan+rvv10 | 500 | Al2As2Xe2O10 | 17.004 | 37 | −27308.71428 | 2.4639 5.3349 | −1.191 | 0.0071 |
